# Tests for magnetic moments: Zn4HI7

The nominal charges in Zn4HI7 are Zn +2, H -1 and I -1.

Our DFT code, spin-polarised r²SCAN, polymorph S1, seeded moments: parallel (some lines and columns)
Crystal: 24 atoms, lattice volume = 807.064 Å³
Starting moments: Σ|m| = 24 μB on 24 of 24 sites
SCF iter   1: F=-132024.702304 eV  dr2=2.93e1  M=0.000 μB ∫|m|=1.431 μB
SCF iter   2: F=-132039.757119 eV  dr2=7.36e0  M=0.000 μB ∫|m|=1.047 μB
SCF iter   9: F=-132043.283046 eV  dr2=5.50e-5  M=0.000 μB ∫|m|=0.071 μB
SCF iter  17: F=-132043.284032 eV  dr2=3.23e-10  M=0.000 μB ∫|m|=0.000 μB
SCF converged after 17 iterations
Magnetization: 0.0000 μB (168.0000 up, 168.0000 down)
Absolute magnetization: 0.0001 μB (∫|ρ↑−ρ↓|, with the PAW one-centre terms)
E sigma→0 (E₀):  -132043.284032 eV

Our DFT code, spin-polarised r²SCAN, polymorph S1, seeded moments: opposed 1 (some lines and columns)
Crystal: 24 atoms, lattice volume = 807.064 Å³
Starting moments: Σ|m| = 24 μB on 24 of 24 sites
SCF iter   1: F=-132024.348147 eV  dr2=2.95e1  M=0.000 μB ∫|m|=2.016 μB
SCF iter   2: F=-132039.687019 eV  dr2=7.30e0  M=0.000 μB ∫|m|=1.561 μB
SCF iter   9: F=-132043.282515 eV  dr2=6.54e-5  M=0.000 μB ∫|m|=0.125 μB
SCF iter  17: F=-132043.284032 eV  dr2=2.88e-10  M=0.000 μB ∫|m|=0.000 μB
SCF converged after 17 iterations
Magnetization: 0.0000 μB (168.0000 up, 168.0000 down)
Absolute magnetization: 0.0001 μB (∫|ρ↑−ρ↓|, with the PAW one-centre terms)
E sigma→0 (E₀):  -132043.284032 eV

Our DFT code, spin-polarised r²SCAN, polymorph S1, seeded moments: opposed 2 (some lines and columns)
Crystal: 24 atoms, lattice volume = 807.064 Å³
Starting moments: Σ|m| = 24 μB on 24 of 24 sites
SCF iter   1: F=-132024.398134 eV  dr2=2.94e1  M=0.000 μB ∫|m|=1.836 μB
SCF iter   2: F=-132039.669652 eV  dr2=7.31e0  M=0.000 μB ∫|m|=1.416 μB
SCF iter   9: F=-132043.282574 eV  dr2=6.71e-5  M=0.000 μB ∫|m|=0.108 μB
SCF iter  17: F=-132043.284032 eV  dr2=2.52e-10  M=0.000 μB ∫|m|=0.000 μB
SCF converged after 17 iterations
Magnetization: 0.0000 μB (168.0000 up, 168.0000 down)
Absolute magnetization: 0.0001 μB (∫|ρ↑−ρ↓|, with the PAW one-centre terms)
E sigma→0 (E₀):  -132043.284032 eV

Our DFT code, spin-polarised r²SCAN, polymorph S2, seeded moments: parallel (some lines and columns)
Crystal: 24 atoms, lattice volume = 792.021 Å³
Starting moments: Σ|m| = 24 μB on 24 of 24 sites
SCF iter   1: F=-132024.480866 eV  dr2=2.95e1  M=0.000 μB ∫|m|=1.438 μB
SCF iter   2: F=-132039.588665 eV  dr2=7.50e0  M=0.000 μB ∫|m|=1.042 μB
SCF iter   9: F=-132043.202600 eV  dr2=5.66e-5  M=0.000 μB ∫|m|=0.070 μB
SCF iter  17: F=-132043.203573 eV  dr2=3.35e-10  M=0.000 μB ∫|m|=0.000 μB
SCF converged after 17 iterations
Magnetization: 0.0000 μB (168.0000 up, 168.0000 down)
Absolute magnetization: 0.0001 μB (∫|ρ↑−ρ↓|, with the PAW one-centre terms)
E sigma→0 (E₀):  -132043.203573 eV

Our DFT code, spin-polarised r²SCAN, polymorph S2, seeded moments: opposed 1 (some lines and columns)
Crystal: 24 atoms, lattice volume = 792.021 Å³
Starting moments: Σ|m| = 24 μB on 24 of 24 sites
SCF iter   1: F=-132024.031294 eV  dr2=2.98e1  M=0.000 μB ∫|m|=2.006 μB
SCF iter   2: F=-132039.529491 eV  dr2=7.42e0  M=0.000 μB ∫|m|=1.553 μB
SCF iter   9: F=-132043.202071 eV  dr2=6.80e-5  M=0.000 μB ∫|m|=0.124 μB
SCF iter  17: F=-132043.203573 eV  dr2=1.96e-10  M=0.000 μB ∫|m|=0.000 μB
SCF converged after 17 iterations
Magnetization: 0.0000 μB (168.0000 up, 168.0000 down)
Absolute magnetization: 0.0001 μB (∫|ρ↑−ρ↓|, with the PAW one-centre terms)
E sigma→0 (E₀):  -132043.203573 eV

Our DFT code, spin-polarised r²SCAN, polymorph S2, seeded moments: opposed 2 (some lines and columns)
Crystal: 24 atoms, lattice volume = 792.021 Å³
Starting moments: Σ|m| = 24 μB on 24 of 24 sites
SCF iter   1: F=-132024.000721 eV  dr2=2.98e1  M=0.000 μB ∫|m|=1.908 μB
SCF iter   2: F=-132039.511777 eV  dr2=7.42e0  M=0.000 μB ∫|m|=1.455 μB
SCF iter   9: F=-132043.202062 eV  dr2=6.82e-5  M=0.000 μB ∫|m|=0.112 μB
SCF iter  17: F=-132043.203573 eV  dr2=2.19e-10  M=0.000 μB ∫|m|=0.000 μB
SCF converged after 17 iterations
Magnetization: 0.0000 μB (168.0000 up, 168.0000 down)
Absolute magnetization: 0.0001 μB (∫|ρ↑−ρ↓|, with the PAW one-centre terms)
E sigma→0 (E₀):  -132043.203573 eV

Our DFT code, spin-polarised r²SCAN, polymorph S3, seeded moments: parallel (some lines and columns)
Crystal: 24 atoms, lattice volume = 797.747 Å³
Starting moments: Σ|m| = 24 μB on 24 of 24 sites
SCF iter   1: F=-132015.794113 eV  dr2=4.22e1  M=0.022 μB ∫|m|=1.359 μB
SCF iter   2: F=-132038.457850 eV  dr2=1.00e1  M=0.000 μB ∫|m|=0.998 μB
SCF iter   9: F=-132043.782868 eV  dr2=1.10e-4  M=0.000 μB ∫|m|=0.047 μB
SCF iter  16: F=-132043.783312 eV  dr2=6.52e-10  M=0.000 μB ∫|m|=0.000 μB
SCF converged after 16 iterations
Magnetization: 0.0000 μB (168.0000 up, 168.0000 down)
Absolute magnetization: 0.0001 μB (∫|ρ↑−ρ↓|, with the PAW one-centre terms)
E sigma→0 (E₀):  -132043.783312 eV

Our DFT code, spin-polarised r²SCAN, polymorph S3, seeded moments: opposed 1 (some lines and columns)
Crystal: 24 atoms, lattice volume = 797.747 Å³
Starting moments: Σ|m| = 24 μB on 24 of 24 sites
SCF iter   1: F=-132014.794339 eV  dr2=4.30e1  M=0.000 μB ∫|m|=2.027 μB
SCF iter   2: F=-132038.465510 eV  dr2=9.83e0  M=0.000 μB ∫|m|=1.529 μB
SCF iter   9: F=-132043.781992 eV  dr2=4.82e-5  M=0.000 μB ∫|m|=0.117 μB
SCF iter  17: F=-132043.783312 eV  dr2=3.01e-10  M=0.000 μB ∫|m|=0.000 μB
SCF converged after 17 iterations
Magnetization: 0.0000 μB (168.0000 up, 168.0000 down)
Absolute magnetization: 0.0001 μB (∫|ρ↑−ρ↓|, with the PAW one-centre terms)
E sigma→0 (E₀):  -132043.783312 eV

Our DFT code, spin-polarised r²SCAN, polymorph S3, seeded moments: opposed 2 (some lines and columns)
Crystal: 24 atoms, lattice volume = 797.747 Å³
Starting moments: Σ|m| = 24 μB on 24 of 24 sites
SCF iter   1: F=-132014.706344 eV  dr2=4.31e1  M=-0.000 μB ∫|m|=1.954 μB
SCF iter   2: F=-132038.480001 eV  dr2=9.83e0  M=0.000 μB ∫|m|=1.465 μB
SCF iter   9: F=-132043.782085 eV  dr2=5.31e-5  M=0.000 μB ∫|m|=0.110 μB
SCF iter  17: F=-132043.783312 eV  dr2=2.73e-10  M=0.000 μB ∫|m|=0.000 μB
SCF converged after 17 iterations
Magnetization: 0.0000 μB (168.0000 up, 168.0000 down)
Absolute magnetization: 0.0001 μB (∫|ρ↑−ρ↓|, with the PAW one-centre terms)
E sigma→0 (E₀):  -132043.783312 eV

Our DFT code, spin-polarised r²SCAN, polymorph S7, seeded moments: parallel (some lines and columns)
Crystal: 24 atoms, lattice volume = 811.112 Å³
Starting moments: Σ|m| = 24 μB on 24 of 24 sites
SCF iter   1: F=-132016.591746 eV  dr2=4.13e1  M=0.000 μB ∫|m|=1.386 μB
SCF iter   2: F=-132038.604604 eV  dr2=9.88e0  M=0.000 μB ∫|m|=1.003 μB
SCF iter   9: F=-132043.841759 eV  dr2=8.92e-5  M=0.000 μB ∫|m|=0.043 μB
SCF iter  16: F=-132043.842144 eV  dr2=5.78e-10  M=0.000 μB ∫|m|=0.000 μB
SCF converged after 16 iterations
Magnetization: 0.0000 μB (168.0000 up, 168.0000 down)
Absolute magnetization: 0.0001 μB (∫|ρ↑−ρ↓|, with the PAW one-centre terms)
E sigma→0 (E₀):  -132043.842144 eV

Our DFT code, spin-polarised r²SCAN, polymorph S7, seeded moments: opposed 1 (some lines and columns)
Crystal: 24 atoms, lattice volume = 811.112 Å³
Starting moments: Σ|m| = 24 μB on 24 of 24 sites
SCF iter   1: F=-132015.240956 eV  dr2=4.26e1  M=0.000 μB ∫|m|=2.055 μB
SCF iter   2: F=-132038.661381 eV  dr2=9.62e0  M=0.000 μB ∫|m|=1.544 μB
SCF iter   9: F=-132043.840797 eV  dr2=4.51e-5  M=0.000 μB ∫|m|=0.118 μB
SCF iter  17: F=-132043.842144 eV  dr2=2.80e-10  M=0.000 μB ∫|m|=0.000 μB
SCF converged after 17 iterations
Magnetization: 0.0000 μB (168.0000 up, 168.0000 down)
Absolute magnetization: 0.0001 μB (∫|ρ↑−ρ↓|, with the PAW one-centre terms)
E sigma→0 (E₀):  -132043.842144 eV

Our DFT code, spin-polarised r²SCAN, polymorph S7, seeded moments: opposed 2 (some lines and columns)
Crystal: 24 atoms, lattice volume = 811.112 Å³
Starting moments: Σ|m| = 24 μB on 24 of 24 sites
SCF iter   1: F=-132015.305848 eV  dr2=4.25e1  M=0.000 μB ∫|m|=1.855 μB
SCF iter   2: F=-132038.671315 eV  dr2=9.63e0  M=0.000 μB ∫|m|=1.391 μB
SCF iter   9: F=-132043.840923 eV  dr2=5.12e-5  M=0.000 μB ∫|m|=0.102 μB
SCF iter  17: F=-132043.842144 eV  dr2=2.68e-10  M=0.000 μB ∫|m|=0.000 μB
SCF converged after 17 iterations
Magnetization: 0.0000 μB (168.0000 up, 168.0000 down)
Absolute magnetization: 0.0001 μB (∫|ρ↑−ρ↓|, with the PAW one-centre terms)
E sigma→0 (E₀):  -132043.842144 eV

Our DFT code, spin-polarised r²SCAN, polymorph S4, seeded moments: parallel (some lines and columns)
Crystal: 24 atoms, lattice volume = 803.603 Å³
Starting moments: Σ|m| = 24 μB on 24 of 24 sites
SCF iter   1: F=-132015.542084 eV  dr2=4.14e1  M=0.396 μB ∫|m|=1.384 μB
SCF iter   2: F=-132039.256610 eV  dr2=8.91e0  M=0.000 μB ∫|m|=1.011 μB
SCF iter   9: F=-132043.786810 eV  dr2=1.11e-4  M=0.000 μB ∫|m|=0.069 μB
SCF iter  17: F=-132043.787825 eV  dr2=4.94e-10  M=0.000 μB ∫|m|=0.000 μB
SCF converged after 17 iterations
Magnetization: 0.0000 μB (168.0000 up, 168.0000 down)
Absolute magnetization: 0.0000 μB (∫|ρ↑−ρ↓|, with the PAW one-centre terms)
E sigma→0 (E₀):  -132043.787825 eV

Our DFT code, spin-polarised r²SCAN, polymorph S4, seeded moments: opposed 1 (some lines and columns)
Crystal: 24 atoms, lattice volume = 803.603 Å³
Starting moments: Σ|m| = 24 μB on 24 of 24 sites
SCF iter   1: F=-132017.542735 eV  dr2=3.94e1  M=0.000 μB ∫|m|=2.038 μB
SCF iter   2: F=-132038.888800 eV  dr2=9.22e0  M=0.000 μB ∫|m|=1.546 μB
SCF iter   9: F=-132043.786448 eV  dr2=6.27e-5  M=0.000 μB ∫|m|=0.119 μB
SCF iter  17: F=-132043.787825 eV  dr2=3.54e-10  M=0.000 μB ∫|m|=0.000 μB
SCF converged after 17 iterations
Magnetization: 0.0000 μB (168.0000 up, 168.0000 down)
Absolute magnetization: 0.0001 μB (∫|ρ↑−ρ↓|, with the PAW one-centre terms)
E sigma→0 (E₀):  -132043.787825 eV

Our DFT code, spin-polarised r²SCAN, polymorph S4, seeded moments: opposed 2 (some lines and columns)
Crystal: 24 atoms, lattice volume = 803.603 Å³
Starting moments: Σ|m| = 24 μB on 24 of 24 sites
SCF iter   1: F=-132017.518609 eV  dr2=3.94e1  M=-0.000 μB ∫|m|=1.900 μB
SCF iter   2: F=-132038.886316 eV  dr2=9.23e0  M=0.000 μB ∫|m|=1.436 μB
SCF iter   9: F=-132043.786606 eV  dr2=5.85e-5  M=0.000 μB ∫|m|=0.107 μB
SCF iter  17: F=-132043.787825 eV  dr2=3.37e-10  M=0.000 μB ∫|m|=0.000 μB
SCF converged after 17 iterations
Magnetization: 0.0000 μB (168.0000 up, 168.0000 down)
Absolute magnetization: 0.0001 μB (∫|ρ↑−ρ↓|, with the PAW one-centre terms)
E sigma→0 (E₀):  -132043.787825 eV

Our DFT code, spin-polarised r²SCAN, polymorph S5, seeded moments: parallel (some lines and columns)
Crystal: 24 atoms, lattice volume = 804.689 Å³
Starting moments: Σ|m| = 24 μB on 24 of 24 sites
SCF iter   1: F=-132016.964552 eV  dr2=4.12e1  M=0.000 μB ∫|m|=1.364 μB
SCF iter   2: F=-132038.395232 eV  dr2=1.02e1  M=0.000 μB ∫|m|=0.998 μB
SCF iter   9: F=-132043.807449 eV  dr2=1.07e-4  M=0.000 μB ∫|m|=0.045 μB
SCF iter  16: F=-132043.807872 eV  dr2=6.59e-10  M=0.000 μB ∫|m|=0.000 μB
SCF converged after 16 iterations
Magnetization: 0.0000 μB (168.0000 up, 168.0000 down)
Absolute magnetization: 0.0001 μB (∫|ρ↑−ρ↓|, with the PAW one-centre terms)
E sigma→0 (E₀):  -132043.807872 eV

Our DFT code, spin-polarised r²SCAN, polymorph S5, seeded moments: opposed 1 (some lines and columns)
Crystal: 24 atoms, lattice volume = 804.689 Å³
Starting moments: Σ|m| = 24 μB on 24 of 24 sites
SCF iter   1: F=-132015.996956 eV  dr2=4.20e1  M=0.000 μB ∫|m|=2.032 μB
SCF iter   2: F=-132038.397650 eV  dr2=1.00e1  M=0.000 μB ∫|m|=1.550 μB
SCF iter   9: F=-132043.806543 eV  dr2=5.13e-5  M=0.000 μB ∫|m|=0.119 μB
SCF iter  17: F=-132043.807872 eV  dr2=2.94e-10  M=0.000 μB ∫|m|=0.000 μB
SCF converged after 17 iterations
Magnetization: 0.0000 μB (168.0000 up, 168.0000 down)
Absolute magnetization: 0.0001 μB (∫|ρ↑−ρ↓|, with the PAW one-centre terms)
E sigma→0 (E₀):  -132043.807872 eV

Our DFT code, spin-polarised r²SCAN, polymorph S5, seeded moments: opposed 2 (some lines and columns)
Crystal: 24 atoms, lattice volume = 804.689 Å³
Starting moments: Σ|m| = 24 μB on 24 of 24 sites
SCF iter   1: F=-132015.956421 eV  dr2=4.21e1  M=0.000 μB ∫|m|=1.968 μB
SCF iter   2: F=-132038.398059 eV  dr2=1.00e1  M=0.000 μB ∫|m|=1.495 μB
SCF iter   9: F=-132043.806641 eV  dr2=4.97e-5  M=0.000 μB ∫|m|=0.113 μB
SCF iter  17: F=-132043.807872 eV  dr2=3.02e-10  M=0.000 μB ∫|m|=0.000 μB
SCF converged after 17 iterations
Magnetization: 0.0000 μB (168.0000 up, 168.0000 down)
Absolute magnetization: 0.0001 μB (∫|ρ↑−ρ↓|, with the PAW one-centre terms)
E sigma→0 (E₀):  -132043.807872 eV

Our DFT code, spin-polarised r²SCAN, polymorph S6, seeded moments: parallel (some lines and columns)
Crystal: 24 atoms, lattice volume = 808.770 Å³
Starting moments: Σ|m| = 24 μB on 24 of 24 sites
SCF iter   1: F=-132018.393399 eV  dr2=3.95e1  M=0.000 μB ∫|m|=1.370 μB
SCF iter   2: F=-132038.537111 eV  dr2=1.01e1  M=0.000 μB ∫|m|=0.996 μB
SCF iter   9: F=-132043.822492 eV  dr2=1.45e-4  M=0.000 μB ∫|m|=0.054 μB
SCF iter  16: F=-132043.823082 eV  dr2=8.72e-10  M=0.000 μB ∫|m|=0.000 μB
SCF converged after 16 iterations
Magnetization: 0.0000 μB (168.0000 up, 168.0000 down)
Absolute magnetization: 0.0001 μB (∫|ρ↑−ρ↓|, with the PAW one-centre terms)
E sigma→0 (E₀):  -132043.823082 eV

Our DFT code, spin-polarised r²SCAN, polymorph S6, seeded moments: opposed 1 (some lines and columns)
Crystal: 24 atoms, lattice volume = 808.770 Å³
Starting moments: Σ|m| = 24 μB on 24 of 24 sites
SCF iter   1: F=-132017.413968 eV  dr2=4.04e1  M=0.000 μB ∫|m|=2.004 μB
SCF iter   2: F=-132038.540918 eV  dr2=9.87e0  M=0.000 μB ∫|m|=1.523 μB
SCF iter   9: F=-132043.821787 eV  dr2=5.22e-5  M=0.000 μB ∫|m|=0.115 μB
SCF iter  17: F=-132043.823082 eV  dr2=3.75e-10  M=0.000 μB ∫|m|=0.000 μB
SCF converged after 17 iterations
Magnetization: 0.0000 μB (168.0000 up, 168.0000 down)
Absolute magnetization: 0.0001 μB (∫|ρ↑−ρ↓|, with the PAW one-centre terms)
E sigma→0 (E₀):  -132043.823082 eV

Our DFT code, spin-polarised r²SCAN, polymorph S6, seeded moments: opposed 2 (some lines and columns)
Crystal: 24 atoms, lattice volume = 808.770 Å³
Starting moments: Σ|m| = 24 μB on 24 of 24 sites
SCF iter   1: F=-132017.381676 eV  dr2=4.04e1  M=0.000 μB ∫|m|=1.789 μB
SCF iter   2: F=-132038.570080 eV  dr2=9.86e0  M=0.000 μB ∫|m|=1.350 μB
SCF iter   9: F=-132043.821919 eV  dr2=4.40e-5  M=0.000 μB ∫|m|=0.099 μB
SCF iter  17: F=-132043.823082 eV  dr2=3.91e-10  M=0.000 μB ∫|m|=0.000 μB
SCF converged after 17 iterations
Magnetization: 0.0000 μB (168.0000 up, 168.0000 down)
Absolute magnetization: 0.0001 μB (∫|ρ↑−ρ↓|, with the PAW one-centre terms)
E sigma→0 (E₀):  -132043.823082 eV

Our DFT code, spin-polarised r²SCAN, polymorph S676, seeded moments: parallel (some lines and columns)
Crystal: 24 atoms, lattice volume = 857.861 Å³
Starting moments: Σ|m| = 24 μB on 24 of 24 sites
SCF iter   1: F=-132018.193277 eV  dr2=3.98e1  M=0.000 μB ∫|m|=1.358 μB
SCF iter   2: F=-132038.548705 eV  dr2=9.83e0  M=0.000 μB ∫|m|=0.993 μB
SCF iter   9: F=-132043.702672 eV  dr2=1.59e-4  M=0.000 μB ∫|m|=0.056 μB
SCF iter  17: F=-132043.703302 eV  dr2=6.14e-10  M=0.000 μB ∫|m|=0.000 μB
SCF converged after 17 iterations
Magnetization: 0.0000 μB (168.0000 up, 168.0000 down)
Absolute magnetization: 0.0000 μB (∫|ρ↑−ρ↓|, with the PAW one-centre terms)
E sigma→0 (E₀):  -132043.703302 eV

Our DFT code, spin-polarised r²SCAN, polymorph S676, seeded moments: opposed 1 (some lines and columns)
Crystal: 24 atoms, lattice volume = 857.861 Å³
Starting moments: Σ|m| = 24 μB on 24 of 24 sites
SCF iter   1: F=-132016.723725 eV  dr2=4.12e1  M=0.000 μB ∫|m|=2.023 μB
SCF iter   2: F=-132038.634037 eV  dr2=9.52e0  M=0.000 μB ∫|m|=1.529 μB
SCF iter   9: F=-132043.702034 eV  dr2=5.75e-5  M=0.000 μB ∫|m|=0.116 μB
SCF iter  17: F=-132043.703302 eV  dr2=5.46e-10  M=0.000 μB ∫|m|=0.000 μB
SCF converged after 17 iterations
Magnetization: 0.0000 μB (168.0000 up, 168.0000 down)
Absolute magnetization: 0.0001 μB (∫|ρ↑−ρ↓|, with the PAW one-centre terms)
E sigma→0 (E₀):  -132043.703302 eV

Our DFT code, spin-polarised r²SCAN, polymorph S676, seeded moments: opposed 2 (some lines and columns)
Crystal: 24 atoms, lattice volume = 857.861 Å³
Starting moments: Σ|m| = 24 μB on 24 of 24 sites
SCF iter   1: F=-132016.808095 eV  dr2=4.11e1  M=0.000 μB ∫|m|=1.814 μB
SCF iter   2: F=-132038.645810 eV  dr2=9.53e0  M=0.000 μB ∫|m|=1.366 μB
SCF iter   9: F=-132043.702143 eV  dr2=5.56e-5  M=0.000 μB ∫|m|=0.102 μB
SCF iter  17: F=-132043.703302 eV  dr2=5.85e-10  M=0.000 μB ∫|m|=0.000 μB
SCF converged after 17 iterations
Magnetization: 0.0000 μB (168.0000 up, 168.0000 down)
Absolute magnetization: 0.0001 μB (∫|ρ↑−ρ↓|, with the PAW one-centre terms)
E sigma→0 (E₀):  -132043.703302 eV

Our DFT code, spin-polarised r²SCAN, polymorph S8, seeded moments: parallel (some lines and columns)
Crystal: 48 atoms, lattice volume = 1609.002 Å³
Starting moments: Σ|m| = 48 μB on 48 of 48 sites
SCF iter   1: F=-264049.197246 eV  dr2=6.08e1  M=0.000 μB ∫|m|=2.751 μB
SCF iter   2: F=-264079.913922 eV  dr2=1.57e1  M=0.000 μB ∫|m|=2.021 μB
SCF iter   9: F=-264087.587727 eV  dr2=2.75e-4  M=0.000 μB ∫|m|=0.115 μB
SCF iter  16: F=-264087.589054 eV  dr2=1.74e-9  M=0.000 μB ∫|m|=0.000 μB
SCF converged after 16 iterations
Magnetization: 0.0000 μB (336.0000 up, 336.0000 down)
Absolute magnetization: 0.0001 μB (∫|ρ↑−ρ↓|, with the PAW one-centre terms)
E sigma→0 (E₀):  -264087.589054 eV

Our DFT code, spin-polarised r²SCAN, polymorph S8, seeded moments: opposed 1 (some lines and columns)
Crystal: 48 atoms, lattice volume = 1609.002 Å³
Starting moments: Σ|m| = 48 μB on 48 of 48 sites
SCF iter   1: F=-264048.151321 eV  dr2=6.15e1  M=0.000 μB ∫|m|=4.054 μB
SCF iter   2: F=-264079.747005 eV  dr2=1.56e1  M=0.000 μB ∫|m|=3.101 μB
SCF iter   9: F=-264087.586246 eV  dr2=7.71e-5  M=0.000 μB ∫|m|=0.240 μB
SCF iter  17: F=-264087.589054 eV  dr2=8.63e-10  M=0.000 μB ∫|m|=0.000 μB
SCF converged after 17 iterations
Magnetization: 0.0000 μB (336.0000 up, 336.0000 down)
Absolute magnetization: 0.0002 μB (∫|ρ↑−ρ↓|, with the PAW one-centre terms)
E sigma→0 (E₀):  -264087.589054 eV

Our DFT code, spin-polarised r²SCAN, polymorph S8, seeded moments: opposed 2 (some lines and columns)
Crystal: 48 atoms, lattice volume = 1609.002 Å³
Starting moments: Σ|m| = 48 μB on 48 of 48 sites
SCF iter   1: F=-264048.170133 eV  dr2=6.16e1  M=0.000 μB ∫|m|=3.662 μB
SCF iter   2: F=-264079.783111 eV  dr2=1.56e1  M=0.000 μB ∫|m|=2.774 μB
SCF iter   9: F=-264087.586408 eV  dr2=9.30e-5  M=0.000 μB ∫|m|=0.210 μB
SCF iter  17: F=-264087.589054 eV  dr2=8.68e-10  M=0.000 μB ∫|m|=0.000 μB
SCF converged after 17 iterations
Magnetization: 0.0000 μB (336.0000 up, 336.0000 down)
Absolute magnetization: 0.0001 μB (∫|ρ↑−ρ↓|, with the PAW one-centre terms)
E sigma→0 (E₀):  -264087.589054 eV
